# Powder patterns and thermal motion: ScTl8FeBr12Cl2, polymorph S921

DFT here is VASP in r²SCAN+rVV10.

The nominal charges in ScTl8FeBr12Cl2 are Sc +3, Tl +1, Fe +3, Br -1 and Cl -1.

Conventional cell of polymorph S921 in DFT, without thermal expansion
| Space group | a (Å) | b | c | α (°) | β | γ |
| --- | --- | --- | --- | --- | --- | --- |
| P1 | 8.830 | 9.088 | 9.313 | 95.5 | 96.7 | 94.2 |

Its highest X-ray peaks from 2θ = 3.1° to 70°, simulated for a wavelength of 1.5406 Å and lines 0.12° wide, each given by the reflection that adds the most at its top, and how far the learned potential's own cell would shift that
| h k l | d (Å) | 2θ (°) | Peak's height (highest = 100) | Shift in 2θ (°) |
| --- | --- | --- | --- | --- |
| 2 2 0 | 3.011 | 29.65 | 100 | 0.00 |
| 2 −1 2 | 2.950 | 30.27 | 53 | −0.01 |
| 0 1 3 | 2.814 | 31.78 | 55 | 0.12 |
| −3 1 1 | 2.787 | 32.09 | 89 | 0.16 |
| 1 3 −1 | 2.757 | 32.44 | 52 | 0.23 |
| −1 3 1 | 2.735 | 32.72 | 65 | 0.27 |

Mean square displacements in S921 at 300 K, in the learned potential (Å²)
| Cl | Sc | Fe | Br | Tl |
| --- | --- | --- | --- | --- |
| 0.0269 | 0.0200 | 0.0213 | 0.0335 | 0.0448 |

Limits and warnings
Texture, absorption, anomalous scattering and diffuse scattering are left out.
No thermal expansion could be calculated for S921, so its cell is the static one, and a warm sample's lines would shift.
The neutron pattern is the nuclei's alone, with no magnetic lines.
With the force constants interpolated between the supercell's own wave vectors, S921 has imaginary modes down to 0.06i THz, which are left out of any sum that meets them. At q = (−1/13, −1/13, −1/13) in the conventional cell's reciprocal axes, interpolation gives 0.06i THz, and a supercell that holds that wave vector gives 0.14 THz. So that mode is an artefact of the interpolation.
In S921 58% of the rms force at 600 K isn't harmonic, so its values at that temperature and above are rough.
For Tl in S921 48% of the rms force isn't harmonic at 300 K, so that element's motion is rough from there.
No separate long-range electric term is added to the phonons, so the splitting of longitudinal from transverse optical modes is missing at Γ and rough near it.
Fluorescence from Fe would raise the background at this wavelength (copper Kα₁).
